# A search for the first decomposition for S1: Ca2Sn5I2O6

Its self-consistent runs, the preliminary ones and those for corrections included. Energies and band edges depend on the cutoff and k-points, and different programs and functionals share no zero
| Program | Functional | Cutoff (eV) | Cell | Å³/atom | k-points | Energy (eV) | Pressure (GPa) | Largest force (eV/Å) |
| --- | --- | --- | --- | --- | --- | --- | --- | --- |
| VASP | r2scan+rvv10 (spin) | 500 | Sn3I6 | 40.501 | 7 | −223.63138 |  | 0.0539 |
| VASP | r2scan+rvv10 | 600 | Sn3I6 | 38.610 | 6 | −223.70672 | 0.012 | 0.0155 |
| VASP | r2scan+rvv10 | 600 | Sn3I6 | 38.610 | 20 | −223.69230 | 0.028 | 0.0307 |
| VASP | r2scan+rvv10 (spin) | 500 | Ca4Sn4O12 | 12.385 | 10 | −264.65195 |  | 0.0302 |
| VASP | r2scan+rvv10 | 600 | Ca4Sn4O12 | 12.273 | 8 | −264.67476 | −0.002 | 0.0057 |
| VASP | r2scan+rvv10 | 600 | Ca4Sn4O12 | 12.273 | 24 | −264.67769 | 0.000 | 0.0031 |
| VASP | r2scan+rvv10 (spin) | 500 | Sn5I10 | 43.650 | 4 | −372.75196 |  | 0.0657 |
| VASP | r2scan+rvv10 | 600 | Sn5I10 | 40.912 | 4 | −372.88672 | −0.012 | 0.0028 |
| VASP | r2scan+rvv10 | 600 | Sn5I10 | 40.912 | 8 | −372.89996 | 0.003 | 0.0092 |
| VASP | r2scan+rvv10 (spin) | 500 | Ca2Sn1I6 | 43.755 | 7 | −206.33197 |  | 0.0238 |
| VASP | r2scan+rvv10 | 600 | Ca2Sn1I6 | 40.666 | 4 | −206.43300 | −0.030 | 0.0116 |
| VASP | r2scan+rvv10 | 600 | Ca2Sn1I6 | 40.659 | 4 | −206.43298 | 0.006 | 0.0008 |
| VASP | r2scan+rvv10 | 600 | Ca2Sn1I6 | 40.659 | 14 | −206.42869 | 0.011 | 0.0066 |
| VASP | r2scan+rvv10 (spin) | 500 | Ca1Sn3I8 | 43.967 | 6 | −289.48803 |  | 0.0216 |
| VASP | r2scan+rvv10 | 600 | Ca1Sn3I8 | 41.271 | 4 | −289.63053 | −0.002 | 0.0013 |
| VASP | r2scan+rvv10 | 600 | Ca1Sn3I8 | 41.271 | 17 | −289.64752 | −0.026 | 0.0067 |
| VASP | r2scan+rvv10 (spin) | 500 | Ca1Sn2I6 | 44.331 | 7 | −214.94886 |  | 0.0530 |
| VASP | r2scan+rvv10 | 600 | Ca1Sn2I6 | 41.028 | 6 | −215.07449 | −0.032 | 0.0128 |
| VASP | r2scan+rvv10 | 600 | Ca1Sn2I6 | 40.933 | 6 | −215.07457 | 0.010 | 0.0008 |
| VASP | r2scan+rvv10 | 600 | Ca1Sn2I6 | 40.933 | 20 | −215.08292 | −0.008 | 0.0155 |
| VASP | r2scan+rvv10 (spin) | 500 | Ca1I4Sn1 | 43.873 | 9 | −140.43693 |  | 0.0314 |
| VASP | r2scan+rvv10 | 600 | Ca1I4Sn1 | 40.951 | 7 | −140.48995 | −0.008 | 0.0011 |
| VASP | r2scan+rvv10 | 600 | Ca1I4Sn1 | 40.907 | 7 | −140.48988 | −0.002 | 0.0006 |
| VASP | r2scan+rvv10 | 600 | Ca1I4Sn1 | 40.907 | 34 | −140.50263 | −0.039 | 0.0061 |
| VASP | r2scan+rvv10 (spin) | 500 | Ca1I2 | 42.651 | 9 | −65.89501 |  | 0.0090 |
| VASP | r2scan+rvv10 | 600 | Ca1I2 | 40.435 | 7 | −65.91816 | −0.007 | 0.0001 |
| VASP | r2scan+rvv10 | 600 | Ca1I2 | 40.435 | 31 | −65.91958 | −0.019 | 0.0025 |
